# Thermal expansion and heat capacity: Rb3Sb5Br28, polymorph S2

The nominal charges in Rb3Sb5Br28 are Rb +1, Sb +5 and Br -1.

Thermal expansion and heat capacity of polymorph S2, from harmonic phonons in the learned potential
| At 300 K | Value | Error bar | The bar covers |
| --- | --- | --- | --- |
| Volume expansion, first order (10⁻⁶/K) | 141.8 | ±68.1 | supercell, mesh and strain; the two theories |
| Grüneisen parameter, αBV/Cv | 1.30 | ±0.62 | supercell, mesh and strain; the two theories |
| Cp (J/(K mol of atoms)) | 25.50 | ±1.29 | supercell, mesh and strain; the expansion's bar |
| Vibrational entropy (J/(K mol of atoms)) | 49.19 | ±0.02 | supercell, mesh and strain |
| Static bulk modulus (GPa) | 10.6 | ±0.1 | supercell, mesh and strain |
| Cp (J/(g K)) | 0.296 | ±0.015 | supercell, mesh and strain; the expansion's bar |
| Debye temperature of the hot limit, from the mean square frequency (K) | 244 | not calculated | nothing |

Linear expansion of S2 at 300 K, to first order (10⁻⁶/K)
| Run | Along a | Along b | Along c | Least principal value | Middle | Greatest |
| --- | --- | --- | --- | --- | --- | --- |
| Main | 38.1 | 39.5 | 55.2 | 33.9 | 48.6 | 59.3 |
| Repeated with other settings | 41.2 | 38.1 | 59.4 | 33.7 | 47.4 | 60.5 |

Against temperature
| T (K) | Volume expansion, first order (10⁻⁶/K) | Volume expansion, quasi-harmonic over volume (10⁻⁶/K) | Cp, first order (J/(g K)) | Bulk modulus, quasi-harmonic over volume (GPa) |
| --- | --- | --- | --- | --- |
| 100 | 133.5 | 150.4 | 0.236 | 9.4 |
| 200 | 140.4 | 181.3 | 0.280 | 8.1 |
| 300 | 141.8 | none | 0.296 | none |

Sources of the error bar on the first-order volume expansion of S2, added in quadrature
| Source | Arithmetic | Change (10⁻⁶/K) |
| --- | --- | --- |
| supercell, mesh and strain | 141.68 − 141.82 | −0.14 |
| the two theories | (198.05 − 141.30) × 300/250 | 68.10 |

Limits and warnings
No bar covers anharmonicity beyond the quasi-harmonic level or the functional's error.
In S2 40% of the rms force at 300 K isn't harmonic, so its values at that temperature and above are rough.
No separate long-range electric term is added to the phonons, so the splitting of longitudinal from transverse optical modes is missing at Γ and rough near it.
Values above room temperature assume that the phase survives.

Wall time and hardware
The relaxation and the phonons at rest, under strain and at each volume, with their tests, in the learned potential, for S2 (36 atoms in the cell): 50 s on one H100 and 20 CPU cores, both shared with up to five other calculations.
